# A search for the first reaction for S2: KLuBr4

Its self-consistent runs, the preliminary ones and those for corrections included. Energies and band edges depend on the cutoff and k-points, and different programs and functionals share no zero
| Program | Functional | Cutoff (eV) | Cell | Å³/atom | k-points | Energy (eV) | Pressure (GPa) | Largest force (eV/Å) |
| --- | --- | --- | --- | --- | --- | --- | --- | --- |
| VASP | r2scan+rvv10 (spin) | 500 | Lu2Br6 | 36.146 | 10 | −169.46352 |  | 0.1085 |
| VASP | r2scan+rvv10 | 600 | Lu2Br6 | 32.997 | 7 | −169.54857 | −0.035 | 0.0069 |
| VASP | r2scan+rvv10 | 600 | Lu2Br6 | 32.997 | 33 | −169.54949 | −0.031 | 0.0065 |
| VASP | r2scan+rvv10 (spin) | 500 | K8Lu4Br20 | 30.906 | 5 | −541.56782 |  | 0.0914 |
| VASP | r2scan+rvv10 | 600 | K8Lu4Br20 | 29.852 | 3 | −541.68129 | 0.022 | 0.0121 |
| VASP | r2scan+rvv10 | 600 | K8Lu4Br20 | 29.852 | 10 | −541.68988 | 0.018 | 0.0128 |
| VASP | r2scan+rvv10 | 600 | O1H2 | 650.000 | 1 | −15.06425 | −0.002 | 0.0013 |
| VASP | r2scan+rvv10 | 600 | O1H2 | 650.000 | 1 | −15.06426 | −0.002 | 0.0012 |
| VASP | r2scan+rvv10 (spin) | 500 | H24O12 | 7.553 | 6 | −189.25167 |  | 0.1471 |
| VASP | r2scan+rvv10 | 600 | H24O12 | 7.623 | 6 | −189.36404 | 0.038 | 0.0119 |
| VASP | r2scan+rvv10 | 600 | H24O12 | 7.623 | 16 | −189.36406 | −0.232 | 0.0119 |
| VASP | r2scan+rvv10 (spin) | 500 | H24O12 | 7.799 | 6 | −189.14530 |  | 0.1302 |
| VASP | r2scan+rvv10 | 600 | H24O12 | 7.701 | 6 | −189.29033 | 0.054 | 0.0072 |
| VASP | r2scan+rvv10 | 600 | H24O12 | 7.701 | 18 | −189.29000 | −0.189 | 0.0077 |
| VASP | r2scan+rvv10 (spin) | 500 | H8O4 | 6.227 | 12 | −63.04217 |  | 0.1829 |
| VASP | r2scan+rvv10 | 600 | H8O4 | 6.064 | 12 | −63.09340 | 0.126 | 0.0226 |
| VASP | r2scan+rvv10 | 600 | H8O4 | 6.064 | 40 | −63.09294 | −0.169 | 0.0225 |
| VASP | r2scan+rvv10 (spin) | 500 | H3Br1O1 | 14.098 | 21 | −33.16450 |  | 0.1315 |
| VASP | r2scan+rvv10 | 600 | H3Br1O1 | 12.680 | 17 | −33.19544 | 0.017 | 0.0105 |
| VASP | r2scan+rvv10 | 600 | H3Br1O1 | 12.699 | 17 | −33.19562 | 0.003 | 0.0051 |
| VASP | r2scan+rvv10 | 600 | H3Br1O1 | 12.699 | 88 | −33.19691 | −0.092 | 0.0050 |
| VASP | r2scan+rvv10 (spin) | 500 | Lu2H22Br4O12 | 12.408 | 7 | −325.48053 |  | 0.2178 |
| VASP | r2scan+rvv10 | 600 | Lu2H22Br4O12 | 11.873 | 6 | −325.66849 | 0.001 | 0.0315 |
| VASP | r2scan+rvv10 | 600 | Lu2H22Br4O12 | 11.873 | 26 | −325.67070 | −0.157 | 0.0315 |
| VASP | r2scan+rvv10 (spin) | 500 | H14Br2O6 | 10.021 | 10 | −129.77822 |  | 0.1452 |
| VASP | r2scan+rvv10 | 600 | H14Br2O6 | 9.321 | 8 | −129.94133 | 0.037 | 0.0281 |
| VASP | r2scan+rvv10 | 600 | H14Br2O6 | 9.321 | 30 | −129.94196 | −0.130 | 0.0281 |
| VASP | r2scan+rvv10 (spin) | 500 | K12Lu4Br24 | 34.294 | 4 | −642.64694 |  | 0.0583 |
| VASP | r2scan+rvv10 | 600 | K12Lu4Br24 | 33.155 | 2 | −642.70493 | 0.025 | 0.0062 |
| VASP | r2scan+rvv10 | 600 | K12Lu4Br24 | 33.155 | 10 | −642.77321 | −0.011 | 0.0118 |
